# A search under pressure: Na5SbO

DFT here is VASP in r²SCAN+rVV10.

S41 at 15 GPa, as DFT relaxed it:
Cmcm; a 5.974, b 17.619, c 8.359, α 90.0, β 90.0, γ 90.0
Na 4c 0.500 0.801 0.250
Na 16h 0.739 0.669 0.041
Na 8e 0.723 0.000 0.000
Na 8g 0.251 0.918 0.250
Na 4c 0.500 0.912 0.750
Sb 4c 0.000 0.772 0.250
Sb 4c 0.500 0.565 0.250
O 8f 0.500 0.903 0.056
Na has 4 or 5 Sb/O at 2.17–3.24 Å.

VASP's OSZICAR for S41 at 15 GPa, and the stress from its OUTCAR, to which the script adds a correction for the finite basis (the Pulay stress):
       N       E                     dE             d eps       ncg     rms          rms(c)
DAV:   1    -0.210287812663E+03   -0.21029E+03   -0.48062E+00  6330   0.139E+01    0.210E+00
DAV:   2    -0.210145485623E+03    0.14233E+00   -0.46296E-01  7425   0.698E+00    0.791E-01
DAV:   3    -0.210137396523E+03    0.80891E-02   -0.14414E-01  7155   0.197E+00    0.585E-01
DAV:   4    -0.210141367659E+03   -0.39711E-02   -0.65069E-02  6780   0.186E+00    0.488E-01
DAV:   5    -0.210132535723E+03    0.88319E-02   -0.16349E-02  7035   0.791E-01    0.108E-01
DAV:   6    -0.210132737369E+03   -0.20165E-03   -0.82094E-03  7500   0.318E-01    0.107E-01
DAV:   7    -0.210132361543E+03    0.37583E-03   -0.45638E-04  6390   0.123E-01    0.506E-02
DAV:   8    -0.210132294027E+03    0.67516E-04   -0.21807E-04  5385   0.873E-02    0.115E-02
DAV:   9    -0.210132274345E+03    0.19682E-04   -0.19628E-05  4080   0.307E-02    0.724E-03
DAV:  10    -0.210132231728E+03    0.42617E-04   -0.46083E-06  2730   0.233E-02    0.415E-03
DAV:  11    -0.210132222809E+03    0.89183E-05   -0.20795E-06  2730   0.341E-02    0.169E-03
DAV:  12    -0.210132212899E+03    0.99106E-05   -0.11865E-06  2730   0.170E-02    0.152E-03
DAV:  13    -0.210132210732E+03    0.21668E-05   -0.81010E-07  2700   0.206E-02
   1 F= -.21013221E+03 E0= -.21013221E+03  d E =-.890038E-18
  in kB     149.99542   149.94229   149.66569     0.00000     0.00000     0.00000
  external pressure =      149.87 kB  Pullay stress =        0.00 kB

S1 at 15 GPa, as DFT relaxed it:
Pnma; a 5.124, b 5.936, c 14.541, α 90.0, β 90.0, γ 90.0
Na 8d 0.515 0.508 0.256
Na 8d 0.288 0.499 0.428
Na 4c 0.658 0.250 0.894
Sb 4c 0.287 0.250 0.098
O 4c 0.750 0.750 0.179
Na has 4 Sb/O at 2.17–3.53 Å.

VASP's OSZICAR for S1 at 15 GPa, and the stress from its OUTCAR, to which the script adds a correction for the finite basis (the Pulay stress):
       N       E                     dE             d eps       ncg     rms          rms(c)
DAV:   1    -0.210522519675E+03   -0.21052E+03   -0.52836E+00  8190   0.147E+01    0.282E+00
DAV:   2    -0.210266948479E+03    0.25557E+00   -0.73042E-01  9225   0.891E+00    0.829E-01
DAV:   3    -0.210265681847E+03    0.12666E-02   -0.21807E-01  9240   0.241E+00    0.643E-01
DAV:   4    -0.210273372249E+03   -0.76904E-02   -0.91885E-02  8640   0.215E+00    0.661E-01
DAV:   5    -0.210259593903E+03    0.13778E-01   -0.29984E-02  9240   0.108E+00    0.115E-01
DAV:   6    -0.210260033723E+03   -0.43982E-03   -0.10587E-02  9180   0.347E-01    0.110E-01
DAV:   7    -0.210259628111E+03    0.40561E-03   -0.71325E-04  8175   0.160E-01    0.456E-02
DAV:   8    -0.210259507410E+03    0.12070E-03   -0.21764E-04  6630   0.843E-02    0.491E-03
DAV:   9    -0.210259446543E+03    0.60866E-04   -0.19545E-05  4770   0.368E-02    0.459E-03
DAV:  10    -0.210259428699E+03    0.17845E-04   -0.36925E-06  3510   0.369E-02    0.377E-03
DAV:  11    -0.210259427674E+03    0.10248E-05   -0.22069E-06  3510   0.321E-02
   1 F= -.21025943E+03 E0= -.21025943E+03  d E =-.374741E-25
  in kB     149.32279   149.30442   150.10433     0.00000     0.00000     0.00000
  external pressure =      149.58 kB  Pullay stress =        0.00 kB

S8 at 15 GPa, as DFT relaxed it:
P21/c; a 7.890, b 5.085, c 11.885, α 90.0, β 112.2, γ 90.0
Na 4e 0.857 0.756 0.964
Na 4e 0.143 0.254 0.786
Na 4e 0.778 0.291 0.820
Na 4e 0.511 0.520 0.131
Na 4e 0.511 0.520 0.375
Sb 4e 0.802 0.249 0.576
O 4e 0.642 0.717 0.785
Na has 3 or 4 Sb/O at 2.17–2.99 Å.

VASP's OSZICAR for S8 at 15 GPa, and the stress from its OUTCAR, to which the script adds a correction for the finite basis (the Pulay stress):
       N       E                     dE             d eps       ncg     rms          rms(c)
DAV:   1    -0.210404371629E+03   -0.21040E+03   -0.52511E+00  5415   0.145E+01    0.276E+00
DAV:   2    -0.210159959795E+03    0.24441E+00   -0.69998E-01  6150   0.879E+00    0.838E-01
DAV:   3    -0.210157741789E+03    0.22180E-02   -0.22077E-01  6180   0.246E+00    0.649E-01
DAV:   4    -0.210165363796E+03   -0.76220E-02   -0.92091E-02  5865   0.218E+00    0.651E-01
DAV:   5    -0.210151597136E+03    0.13767E-01   -0.28898E-02  6240   0.108E+00    0.115E-01
DAV:   6    -0.210152058281E+03   -0.46115E-03   -0.10460E-02  6090   0.322E-01    0.109E-01
DAV:   7    -0.210151650391E+03    0.40789E-03   -0.50092E-04  5295   0.136E-01    0.496E-02
DAV:   8    -0.210151541003E+03    0.10939E-03   -0.27125E-04  4815   0.973E-02    0.693E-03
DAV:   9    -0.210151520631E+03    0.20371E-04   -0.25355E-05  3255   0.337E-02    0.842E-03
DAV:  10    -0.210151482409E+03    0.38223E-04   -0.45329E-06  2340   0.384E-02    0.742E-03
DAV:  11    -0.210151488733E+03   -0.63240E-05   -0.25418E-06  2340   0.347E-02
   1 F= -.21015149E+03 E0= -.21015149E+03  d E =-.138246E-28
  in kB     150.22345   147.83097   150.87371     0.00000     0.00000    -0.28610
  external pressure =      149.64 kB  Pullay stress =        0.00 kB

Na3Sb at 15 GPa, as DFT relaxed it:
Fm-3m; a 6.688, b 6.688, c 6.688, α 90.0, β 90.0, γ 90.0
Na 8c 0.250 0.250 0.750
Na 4a 0.000 0.000 0.000
Sb 4b 0.500 0.000 0.000
Na has 4 or 6 Sb at 2.90–3.34 Å.

VASP's OSZICAR for Na3Sb at 15 GPa, and the stress from its OUTCAR, to which the script adds a correction for the finite basis (the Pulay stress):
       N       E                     dE             d eps       ncg     rms          rms(c)
DAV:   1    -0.364277354951E+02   -0.36428E+02   -0.87153E-01  1432   0.103E+01    0.579E-01
DAV:   2    -0.364232437721E+02    0.44917E-02   -0.50875E-02  1416   0.281E+00    0.266E-01
DAV:   3    -0.364221224993E+02    0.11213E-02   -0.10987E-02  1544   0.113E+00    0.641E-02
DAV:   4    -0.364220984790E+02    0.24020E-04   -0.51716E-04  1528   0.457E-01    0.390E-02
DAV:   5    -0.364220147458E+02    0.83733E-04   -0.16363E-04  1600   0.284E-01    0.154E-02
DAV:   6    -0.364220213890E+02   -0.66432E-05   -0.20035E-05  1480   0.111E-01    0.490E-03
DAV:   7    -0.364220043030E+02    0.17086E-04   -0.26225E-06  1024   0.373E-02    0.885E-04
DAV:   8    -0.364220067014E+02   -0.23984E-05   -0.24422E-07   792   0.924E-03    0.494E-04
DAV:   9    -0.364220054098E+02    0.12917E-05   -0.91763E-08   736   0.103E-02    0.219E-04
DAV:  10    -0.364220046047E+02    0.80506E-06   -0.10744E-07   680   0.115E-02
   1 F= -.36422005E+02 E0= -.36422005E+02  d E =-.116143E-21
  in kB     149.83294   149.83294   149.83294     0.00000     0.00000     0.00000
  external pressure =      149.83 kB  Pullay stress =        0.00 kB

Na2O at 15 GPa, as DFT relaxed it:
Pnma; a 5.553, b 3.423, c 6.640, α 90.0, β 90.0, γ 90.0
Na 4c 0.977 0.250 0.177
Na 4c 0.847 0.250 0.575
O 4c 0.747 0.250 0.889
Na has 4 or 5 O at 2.16–2.54 Å.

VASP's OSZICAR for Na2O at 15 GPa, and the stress from its OUTCAR, to which the script adds a correction for the finite basis (the Pulay stress):
       N       E                     dE             d eps       ncg     rms          rms(c)
DAV:   1    -0.645645428162E+02   -0.64565E+02   -0.17465E+00  4592   0.116E+01    0.936E-01
DAV:   2    -0.645523983283E+02    0.12144E-01   -0.95092E-02  5704   0.288E+00    0.523E-01
DAV:   3    -0.645486354495E+02    0.37629E-02   -0.63355E-03  5400   0.998E-01    0.176E-01
DAV:   4    -0.645476779818E+02    0.95747E-03   -0.13005E-03  6544   0.338E-01    0.307E-02
DAV:   5    -0.645475229418E+02    0.15504E-03   -0.80827E-05  5332   0.109E-01    0.973E-03
DAV:   6    -0.645474651113E+02    0.57830E-04   -0.10886E-05  4168   0.295E-02    0.331E-03
DAV:   7    -0.645474725276E+02   -0.74163E-05   -0.42867E-06  2904   0.251E-02    0.638E-04
DAV:   8    -0.645474695302E+02    0.29974E-05   -0.77789E-07  2664   0.782E-03
   1 F= -.64547470E+02 E0= -.64547470E+02  d E =-.148706E-12
  in kB     147.97548   149.30580   149.15965     0.00000     0.00000     0.00000
  external pressure =      148.81 kB  Pullay stress =        0.00 kB
